# A search under pressure: Ba2AuF7

DFT here is VASP in r²SCAN+rVV10.

S605 at 10 GPa, as DFT relaxed it:
Cmcm; a 4.381, b 22.550, c 5.445, α 90.0, β 90.0, γ 90.0
Ba 4c 0.000 0.949 0.250
Ba 4c 0.000 0.616 0.250
Au 4c 0.000 0.784 0.250
F 8f 0.000 0.721 0.011
F 4c 0.000 0.941 0.750
F 4b 0.500 0.000 0.000
F 8f 0.500 0.656 0.496
F 4c 0.000 0.613 0.750
Ba has 11 or 12 F at 2.49–2.95 Å; Au has 4 F at 1.92–1.95 Å.

VASP's OSZICAR for S605 at 10 GPa, and the stress from its OUTCAR, to which the script adds a correction for the finite basis (the Pulay stress):
       N       E                     dE             d eps       ncg     rms          rms(c)
DAV:   1    -0.307267114243E+03   -0.30727E+03   -0.42281E+00  8376   0.178E+01    0.900E+00
DAV:   2    -0.307227844100E+03    0.39270E-01   -0.38770E-01  8528   0.820E+00    0.405E+00
DAV:   3    -0.307227950319E+03   -0.10622E-03   -0.85123E-02  8952   0.190E+00    0.129E+00
DAV:   4    -0.307226892186E+03    0.10581E-02   -0.14430E-02  8744   0.141E+00    0.412E-01
DAV:   5    -0.307226974830E+03   -0.82645E-04   -0.14526E-03  9072   0.334E-01    0.852E-02
DAV:   6    -0.307226970866E+03    0.39645E-05   -0.29064E-04  8710   0.139E-01    0.244E-02
DAV:   7    -0.307226977034E+03   -0.61685E-05   -0.46485E-05  6352   0.578E-02    0.171E-02
DAV:   8    -0.307226972611E+03    0.44231E-05   -0.72453E-06  4110   0.354E-02
   1 F= -.30722697E+03 E0= -.30722697E+03  d E =-.136714E-31
  in kB      96.18074    95.97780    95.92921     0.00000    -0.00000     0.00000
  external pressure =       96.03 kB  Pullay stress =        0.00 kB

S1 at 10 GPa, as DFT relaxed it:
C2/m; a 17.317, b 5.248, c 6.295, α 90.0, β 99.4, γ 90.0
Ba 4i 0.419 0.500 0.723
Ba 4i 0.415 0.000 0.207
Au 4i 0.245 0.000 0.741
F 8j 0.182 0.744 0.574
F 8j 0.308 0.258 0.903
F 4i 0.064 0.500 0.183
F 4i 0.431 0.500 0.131
F 4h 0.000 0.252 0.500
Ba has 10 F at 2.51–2.79 Å; Au has 4 F at 1.92–1.93 Å.

VASP's OSZICAR for S1 at 10 GPa, and the stress from its OUTCAR, to which the script adds a correction for the finite basis (the Pulay stress):
       N       E                     dE             d eps       ncg     rms          rms(c)
DAV:   1    -0.307809578432E+03   -0.30781E+03   -0.46146E+00 12260   0.189E+01    0.972E+00
DAV:   2    -0.307784102189E+03    0.25476E-01   -0.68956E-01 12490   0.103E+01    0.463E+00
DAV:   3    -0.307769935347E+03    0.14167E-01   -0.10062E-01 13428   0.259E+00    0.145E+00
DAV:   4    -0.307768748520E+03    0.11868E-02   -0.30355E-02 13256   0.173E+00    0.413E-01
DAV:   5    -0.307768542569E+03    0.20595E-03   -0.40153E-03 11732   0.539E-01    0.138E-01
DAV:   6    -0.307768436462E+03    0.10611E-03   -0.12873E-03 12506   0.264E-01    0.444E-02
DAV:   7    -0.307768388409E+03    0.48053E-04   -0.15229E-04 12196   0.149E-01    0.241E-02
DAV:   8    -0.307768366712E+03    0.21697E-04   -0.58540E-05 10188   0.923E-02    0.125E-02
DAV:   9    -0.307768369889E+03   -0.31767E-05   -0.41211E-05  8404   0.506E-02
   1 F= -.30776837E+03 E0= -.30776837E+03  d E =-.696315E-42
  in kB      96.50422    96.71130    96.53684     0.00000     0.00000     0.07616
  external pressure =       96.58 kB  Pullay stress =        0.00 kB

S64 at 10 GPa, as DFT relaxed it:
P-1; a 7.480, b 8.371, c 9.170, α 89.3, β 75.4, γ 84.9
Ba 2i 0.164 0.614 0.827
Ba 2i 0.869 0.901 0.182
Ba 2i 0.659 0.356 0.817
Ba 2i 0.631 0.846 0.845
Au 2i 0.505 0.757 0.498
Au 1g 0.000 0.500 0.500
Au 1b 0.000 0.000 0.500
F 2i 0.669 0.583 0.004
F 2i 0.368 0.869 0.681
F 2i 0.655 0.657 0.314
F 2i 0.686 0.904 0.504
F 2i 0.324 0.606 0.496
F 2i 0.488 0.392 0.258
F 2i 0.452 0.118 0.859
F 2i 0.874 0.599 0.691
F 2i 0.974 0.696 0.395
F 2i 0.064 0.138 0.094
F 2i 0.730 0.151 0.016
F 2i 0.819 0.077 0.681
F 2i 0.928 0.168 0.380
F 2i 0.024 0.625 0.110
Ba has 9 to 11 F at 2.46–2.97 Å; Au has 4 F at 1.90–1.94 Å.

VASP's OSZICAR for S64 at 10 GPa, and the stress from its OUTCAR, to which the script adds a correction for the finite basis (the Pulay stress):
       N       E                     dE             d eps       ncg     rms          rms(c)
DAV:   1    -0.614963198322E+03   -0.61496E+03   -0.92259E+00 10656   0.175E+01    0.583E+00
DAV:   2    -0.614977145514E+03   -0.13947E-01   -0.86370E-01 10155   0.662E+00    0.635E+00
DAV:   3    -0.614979227297E+03   -0.20818E-02   -0.90560E-02 11224   0.150E+00    0.616E+00
DAV:   4    -0.614969148389E+03    0.10079E-01   -0.25712E-02 11790   0.258E+00    0.335E+00
DAV:   5    -0.614954471342E+03    0.14677E-01   -0.69401E-02 11584   0.164E+00    0.242E+00
DAV:   6    -0.614953815576E+03    0.65577E-03   -0.20579E-02 10998   0.107E+00    0.104E+00
DAV:   7    -0.614953954959E+03   -0.13938E-03   -0.19000E-03 11040   0.216E-01    0.983E-01
DAV:   8    -0.614954540388E+03   -0.58543E-03   -0.43164E-04  9968   0.310E-01    0.884E-01
DAV:   9    -0.614953725485E+03    0.81490E-03   -0.17193E-03 11392   0.407E-01    0.523E-01
DAV:  10    -0.614953521058E+03    0.20443E-03   -0.80516E-04 11400   0.217E-01    0.246E-01
DAV:  11    -0.614953506644E+03    0.14413E-04   -0.11496E-04  9296   0.647E-02    0.182E-01
DAV:  12    -0.614953472124E+03    0.34520E-04   -0.14813E-05  4880   0.701E-02    0.189E-01
DAV:  13    -0.614953465437E+03    0.66871E-05   -0.16107E-04  9656   0.852E-02    0.915E-02
DAV:  14    -0.614953473754E+03   -0.83170E-05   -0.49683E-05  5736   0.565E-02
   1 F= -.61495347E+03 E0= -.61495347E+03  d E =-.550376E-22
  in kB      97.09132    97.44417    97.14931     0.22827     0.06088    -0.11816
  external pressure =       97.23 kB  Pullay stress =        0.00 kB

BaAu2F8 at 10 GPa, as DFT relaxed it:
P-1; a 6.289, b 7.328, c 7.446, α 62.9, β 67.2, γ 68.5
Ba 2i 0.336 0.849 0.960
Au 1b 0.000 0.000 0.500
Au 2i 0.358 0.366 0.509
Au 1c 0.000 0.500 0.000
F 2i 0.579 0.157 0.398
F 2i 0.164 0.591 0.604
F 2i 0.971 0.909 0.304
F 2i 0.499 0.792 0.256
F 2i 0.932 0.760 0.044
F 2i 0.227 0.151 0.273
F 2i 0.776 0.483 0.722
F 2i 0.332 0.497 0.920
Ba has 11 F at 2.53–2.82 Å; Au has 4 F at 1.90–1.95 Å.

VASP's OSZICAR for BaAu2F8 at 10 GPa, and the stress from its OUTCAR, to which the script adds a correction for the finite basis (the Pulay stress):
       N       E                     dE             d eps       ncg     rms          rms(c)
DAV:   1    -0.341989709730E+03   -0.34199E+03   -0.52494E+00 16960   0.195E+01    0.112E+01
DAV:   2    -0.341983488376E+03    0.62214E-02   -0.31167E-01 16680   0.666E+00    0.597E+00
DAV:   3    -0.341983070053E+03    0.41832E-03   -0.59722E-02 17968   0.202E+00    0.157E+00
DAV:   4    -0.341983770276E+03   -0.70022E-03   -0.83941E-03 17712   0.763E-01    0.307E-01
DAV:   5    -0.341983614795E+03    0.15548E-03   -0.84910E-04 17640   0.366E-01    0.987E-02
DAV:   6    -0.341983644951E+03   -0.30155E-04   -0.40193E-04 16856   0.141E-01    0.445E-02
DAV:   7    -0.341983642173E+03    0.27778E-05   -0.71519E-05 13344   0.759E-02    0.199E-02
DAV:   8    -0.341983648154E+03   -0.59813E-05   -0.40635E-06  7632   0.273E-02
   1 F= -.34198365E+03 E0= -.34198365E+03  d E =-.255956E-85
  in kB      97.41875    97.53466    97.12570     0.28172     0.28065     0.33655
  external pressure =       97.36 kB  Pullay stress =        0.00 kB

BaF2 at 10 GPa, as DFT relaxed it:
Pnma; a 6.065, b 3.950, c 7.749, α 90.0, β 90.0, γ 90.0
Ba 4c 0.259 0.750 0.616
F 4c 0.041 0.250 0.809
F 4c 0.658 0.250 0.067
Ba has 9 F at 2.50–2.81 Å.

VASP's OSZICAR for BaF2 at 10 GPa, and the stress from its OUTCAR, to which the script adds a correction for the finite basis (the Pulay stress):
       N       E                     dE             d eps       ncg     rms          rms(c)
DAV:   1    -0.181744360181E+03   -0.18174E+03   -0.25376E+00  4376   0.120E+01    0.144E+00
DAV:   2    -0.181720902907E+03    0.23457E-01   -0.25373E-01  5136   0.574E+00    0.871E-01
DAV:   3    -0.181712840630E+03    0.80623E-02   -0.62477E-02  5672   0.198E+00    0.481E-01
DAV:   4    -0.181712683361E+03    0.15727E-03   -0.19726E-02  4976   0.137E+00    0.251E-01
DAV:   5    -0.181711961712E+03    0.72165E-03   -0.36983E-03  5056   0.544E-01    0.101E-01
DAV:   6    -0.181712037098E+03   -0.75386E-04   -0.58091E-04  4992   0.247E-01    0.508E-02
DAV:   7    -0.181712082997E+03   -0.45899E-04   -0.97363E-05  5216   0.698E-02    0.467E-02
DAV:   8    -0.181712053423E+03    0.29574E-04   -0.42443E-05  5384   0.614E-02    0.869E-03
DAV:   9    -0.181712053299E+03    0.12432E-06   -0.51883E-06  3032   0.162E-02
   1 F= -.18171205E+03 E0= -.18171205E+03  d E =-.321198E-29
  in kB      96.43621    96.22264    96.28642     0.00000     0.00000     0.00000
  external pressure =       96.32 kB  Pullay stress =        0.00 kB
